# A search for the first decomposition for F1-1: K6CaPbSe4O12F2

Its self-consistent runs, the preliminary ones and those for corrections included. Energies and band edges depend on the cutoff and k-points, and different programs and functionals share no zero
| Program | Functional | Cutoff (eV) | Cell | Å³/atom | k-points | Energy (eV) | Pressure (GPa) | Largest force (eV/Å) |
| --- | --- | --- | --- | --- | --- | --- | --- | --- |
| VASP | r2scan+rvv10 (spin) | 500 | Ca1F2 | 13.533 | 10 | −30.16720 |  | 0.0000 |
| VASP | r2scan+rvv10 | 600 | Ca1F2 | 13.219 | 8 | −30.17697 | 0.034 | 0.0000 |
| VASP | r2scan+rvv10 | 600 | Ca1F2 | 13.219 | 29 | −30.17707 | 0.015 | 0.0000 |
| VASP | r2scan+rvv10 (spin) | 500 | K4Se2O6 | 18.960 | 8 | −115.28566 |  | 0.1335 |
| VASP | r2scan+rvv10 | 600 | K4Se2O6 | 18.366 | 6 | −115.31293 | −0.014 | 0.0035 |
| VASP | r2scan+rvv10 | 600 | K4Se2O6 | 18.366 | 23 | −115.31324 | 0.005 | 0.0033 |
| VASP | r2scan+rvv10 (spin) | 500 | Pb2Se2O6 | 15.970 | 14 | −185.67066 |  | 0.1150 |
| VASP | r2scan+rvv10 | 600 | Pb2Se2O6 | 15.567 | 11 | −185.69575 | 0.042 | 0.0100 |
| VASP | r2scan+rvv10 | 600 | Pb2Se2O6 | 15.567 | 48 | −185.69539 | 0.017 | 0.0103 |
| VASP | r2scan+rvv10 (spin) | 500 | Se8O18 | 13.117 | 6 | −231.99294 |  | 0.2208 |
| VASP | r2scan+rvv10 | 600 | Se8O18 | 12.333 | 6 | −232.18134 | −0.005 | 0.0147 |
| VASP | r2scan+rvv10 | 600 | Se8O18 | 12.333 | 15 | −232.18119 | −0.016 | 0.0147 |
| VASP | r2scan+rvv10 (spin) | 500 | Se8O16 | 15.414 | 7 | −223.52324 |  | 0.1769 |
| VASP | r2scan+rvv10 | 600 | Se8O16 | 14.462 | 5 | −223.63395 | 0.028 | 0.0123 |
| VASP | r2scan+rvv10 | 600 | Se8O16 | 14.462 | 12 | −223.63981 | 0.015 | 0.0177 |
| VASP | r2scan+rvv10 (spin) | 500 | Se8O16 | 15.807 | 9 | −223.33287 |  | 0.3603 |
| VASP | r2scan+rvv10 | 600 | Se8O16 | 14.481 | 6 | −223.62557 | −0.016 | 0.0229 |
| VASP | r2scan+rvv10 | 600 | Se8O16 | 14.481 | 16 | −223.63951 | −0.023 | 0.0263 |
| VASP | r2scan+rvv10 (spin) | 500 | Se4O8 | 15.164 | 10 | −111.67901 |  | 0.2497 |
| VASP | r2scan+rvv10 | 600 | Se4O8 | 13.922 | 8 | −111.76552 | −0.002 | 0.0059 |
| VASP | r2scan+rvv10 | 600 | Se4O8 | 13.926 | 10 | −111.76545 | 0.024 | 0.0017 |
| VASP | r2scan+rvv10 | 600 | Se4O8 | 13.926 | 30 | −111.77027 | −0.013 | 0.0024 |
| VASP | r2scan+rvv10 (spin) | 500 | Ca1O1 | 13.799 | 16 | −24.02246 |  | 0.0000 |
| VASP | r2scan+rvv10 | 600 | Ca1O1 | 13.624 | 10 | −24.03012 | 0.025 | 0.0000 |
| VASP | r2scan+rvv10 | 600 | Ca1O1 | 13.624 | 35 | −24.03066 | 0.009 | 0.0000 |
| VASP | r2scan+rvv10 (spin) | 500 | K1F1 | 18.802 | 10 | −16.90107 |  | 0.0000 |
| VASP | r2scan+rvv10 | 600 | K1F1 | 18.371 | 10 | −16.90203 | 0.036 | 0.0000 |
| VASP | r2scan+rvv10 | 600 | K1F1 | 18.371 | 29 | −16.90196 | 0.000 | 0.0000 |
| VASP | r2scan+rvv10 (spin) | 500 | Pb2O2 | 21.230 | 15 | −127.69111 |  | 0.1246 |
| VASP | r2scan+rvv10 | 600 | Pb2O2 | 19.862 | 9 | −127.71699 | 0.053 | 0.0000 |
| VASP | r2scan+rvv10 | 600 | Pb2O2 | 19.862 | 39 | −127.71954 | 0.024 | 0.0107 |
